# A search for spin spirals for S16: Mn2NiHgO6

Its self-consistent runs, the preliminary ones and those for corrections included. Energies and band edges depend on the cutoff and k-points, and different programs and functionals share no zero. A gap that is reported also takes in k-points off these meshes
| Program | Functional | Cutoff (eV) | Cell | Å³/atom | k-points | Energy (eV) | Band edges on its mesh (eV) | Pressure (GPa) | Largest force (eV/Å) |
| --- | --- | --- | --- | --- | --- | --- | --- | --- | --- |
| Our DFT code | r2scan+rvv10 (spin) | 500 | Hg2Ni2Mn4O12 | 12.519 | 32 | −61769.33401 | 8.5116 10.0312 | −0.742 | 0.2308 |
| Our DFT code | r2scan+rvv10 (spin) | 500 | Hg2Ni2Mn4O12 | 12.519 | 51 | −61769.26069 | 8.6425 10.1240 | −0.602 | 0.2010 |
| Our DFT code | r2scan+rvv10 (spin) | 500 | Hg1Ni1Mn2O6 | 12.519 | 55 | −30884.65151 | 8.5904 9.7037 | −0.727 | 0.2471 |
| Our DFT code | r2scan+rvv10 (spin) | 500 | Hg2Ni2Mn4O12 | 12.519 | 32 | −61769.13781 | 8.7326 10.0104 | −0.416 | 0.1313 |
| Our DFT code | r2scan+rvv10 (spin) | 500 | Hg1Ni1Mn2O6 | 12.519 | 55 | −30884.61871 | 8.6596 9.9871 | −0.580 | 0.2009 |
| Our DFT code | r2scan+rvv10 (spin) | 500 | Hg2Ni2Mn4O12 | 12.519 | 32 | −61769.21880 | 8.6082 10.0604 | −0.493 | 0.2540 |
| Our DFT code | r2scan+rvv10 (spin) | 500 | Hg2Ni2Mn4O12 | 12.519 | 34 | −61769.33210 | 8.5215 9.9618 | −0.732 | 0.2308 |
| Our DFT code | r2scan+rvv10 (spin) | 500 | Hg2Ni2Mn4O12 | 12.519 | 51 | −61769.23277 | 8.6385 9.8788 | −0.553 | 0.2713 |
| Our DFT code | r2scan+rvv10 (spin) | 500 | Hg2Ni2Mn4O12 | 12.519 | 46 | −61769.18081 | 8.5376 9.9867 | −0.490 | 0.1744 |
| Our DFT code | r2scan+rvv10 (spin) | 500 | Hg2Ni2Mn4O12 | 12.519 | 46 | −61769.22012 | 8.6290 9.7918 | −0.470 | 0.2579 |
| Our DFT code | r2scan+rvv10 (spin) | 500 | Hg2Ni2Mn4O12 | 12.519 | 34 | −61769.14505 | 8.7473 9.8994 | −0.423 | 0.1307 |
| Our DFT code | r2scan+rvv10 (spin) | 500 | Hg2Ni2Mn4O12 | 12.519 | 32 | −61769.13417 | 8.6494 9.8757 | −0.229 | 0.0185 |
| Our DFT code | r2scan+rvv10 (spin) | 500 | Hg2Ni2Mn4O12 | 12.519 | 51 | −61769.13415 | 8.6540 9.8390 | −0.229 | 0.0185 |
| Our DFT code | r2scan+rvv10 (spin) | 500 | Hg1Ni1Mn2O6 | 12.519 | 55 | −30884.56708 | 8.6494 9.8757 | −0.229 | 0.0185 |
| Our DFT code | r2scan+rvv10 (spin) | 500 | Hg2Ni2Mn4O12 | 12.519 | 34 | −61769.13406 | 8.6569 9.7659 | −0.229 | 0.0185 |
| Our DFT code | r2scan+rvv10 (spin) | 500 | Hg2Ni2Mn4O12 | 12.519 | 46 | −61769.13417 | 8.6494 9.7659 | −0.229 | 0.0185 |
| Our DFT code | r2scan+rvv10 (spin) | 500 | Hg2Ni2Mn4O12 | 12.519 | 34 | −61769.30301 | 8.5814 9.8858 | −0.728 | 0.2474 |
| Our DFT code | r2scan+rvv10 (spin) | 500 | Hg2Ni2Mn4O12 | 12.519 | 40 | −61769.33392 | 8.5136 10.0187 | −0.742 | 0.2307 |
| Our DFT code | r2scan+rvv10 (spin) | 500 | Hg3Ni3Mn6O18 | 12.519 | 24 | −92653.98852 | 8.5263 9.9321 | −0.737 | 0.2666 |
| Our DFT code | r2scan+rvv10 (spin) | 500 | Hg4Ni4Mn8O24 | 12.519 | 26 | −123538.54582 | 8.5428 10.0070 | −0.617 | 0.2737 |
| Our DFT code | r2scan+rvv10 (spin) | 500 | Hg2Ni2Mn4O12 | 12.519 | 50 | −61769.26019 | 8.6590 10.0916 | −0.595 | 0.2000 |
| Our DFT code | r2scan+rvv10 (spin) | 500 | Hg2Ni2Mn4O12 | 12.519 | 50 | −61769.33400 | 8.5116 10.0187 | −0.742 | 0.2307 |
| Our DFT code | r2scan+rvv10 (spin) | 500 | Hg4Ni4Mn8O24 | 12.519 | 20 | −123538.64074 | 8.4917 9.9977 | −0.729 | 0.2670 |
| Our DFT code | r2scan+rvv10 (non-collinear) | 500 | Hg4Ni4Mn8O24 | 12.519 | 26 | −123538.58492 | 8.5891 9.8669 |  |  |
| Our DFT code | r2scan+rvv10 (spin) | 500 | Hg2Ni2Mn4O12 | 12.519 | 40 | −61769.33392 | 8.5135 10.0187 | −0.742 | 0.2307 |
